# Phonons of CrCl3 in DFT: LiCrGaCuCl6

Calculated with VASP (r²SCAN+rVV10) and phonopy.

## The displacements

| Run | Atom | Displacement (Å) | Energy above the undisplaced cell (meV) | Restoring force over displacement (eV/Å²) | Electronic steps |
| --- | --- | --- | --- | --- | --- |
| 1 | Cr 1 | −0.0055 −0.0160 0.0107 | 2.91 | 14.230 | 22 |
| 2 | Cl 15 | −0.0055 −0.0160 0.0107 | 0.62 | 2.813 | 22 |
| 3 | Cl 15 | −0.0111 0.0128 0.0107 | 1.77 | 8.189 | 22 |
| 4 | Cl 15 | −0.0166 −0.0032 −0.0107 | 1.76 | 8.768 | 22 |
| 5 | Cr 1 | 0.0055 0.0160 −0.0107 | 2.93 | 14.274 | 22 |
| 6 | Cl 15 | 0.0055 0.0160 −0.0107 | 0.66 | 2.808 | 22 |
| 7 | Cl 15 | 0.0111 −0.0128 −0.0107 | 1.80 | 8.826 | 22 |
| 8 | Cl 15 | 0.0166 0.0032 0.0107 | 1.80 | 8.170 | 22 |

## The run that the report quotes

```
DAV:  16    -0.560380543510E+03   -0.88606E-04   -0.50938E-04 18384   0.169E-01    0.964E-02
DAV:  17    -0.560380636761E+03   -0.93251E-04   -0.28638E-04 16920   0.177E-01    0.505E-02
DAV:  18    -0.560380652688E+03   -0.15927E-04   -0.51875E-05 16968   0.346E-02    0.282E-02
DAV:  19    -0.560380622738E+03    0.29951E-04   -0.20342E-06  8632   0.191E-02    0.170E-02
DAV:  20    -0.560380618671E+03    0.40663E-05   -0.31782E-06  8256   0.214E-02    0.649E-03
DAV:  21    -0.560380621536E+03   -0.28651E-05   -0.30291E-06  7568   0.146E-02    0.236E-03
DAV:  22    -0.560380622859E+03   -0.13222E-05   -0.17522E-06  6904   0.189E-02
   1 F= -.56038062E+03 E0= -.56038062E+03  d E =-.112528E-56  mag=    42.0001
```

```
  FREE ENERGIE OF THE ION-ELECTRON SYSTEM (eV)
  ---------------------------------------------------
  free  energy   TOTEN  =      -560.38062286 eV

  energy  without entropy=     -560.38062286  energy(sigma->0) =     -560.38062286
 POSITION                                       TOTAL-FORCE (eV/Angst)
 -----------------------------------------------------------------------------------
     -1.04796     -1.82176      1.33288        -0.000886     -0.015159      0.015142
     -7.00406     -1.82176      1.33288         0.002333     -0.003015      0.002317
    -12.96015     -1.82176      1.33288        -0.002292     -0.000395      0.001064
     -9.98210     -0.10239      7.07713        -0.002082      0.000145      0.000352
     -9.98210     -6.97989      1.33288         0.000451     -0.001468      0.001000
     -7.00405     -5.26052      7.07713        -0.005653      0.001834      0.003571
     -9.98210      3.33636      1.33288        -0.001457     -0.001108      0.002712
    -10.85847     -1.81844     -1.33288         0.001046     -0.001018     -0.000647
     -7.88043     -0.09907      4.41138         0.001660     -0.001115     -0.001906
    -13.83652     -0.09907      4.41138         0.000842     -0.001176     -0.002842
     -4.90238     -5.25720      4.41138         0.003674      0.003485     -0.001056
    -10.85847     -5.25720      4.41138        -0.001985     -0.002475     -0.001392
     -4.90238      5.05906      4.41138        -0.000206     -0.003070      0.000873
     -4.90238     -1.81844     -1.33288         0.001388     -0.021159      0.018532
    -12.96590      1.81844      1.33288        -0.002145      0.000845      0.000858
     -4.03176     -3.33968      1.33288        -0.029141     -0.071272      0.069129
     -9.98785     -3.33968      1.33288        -0.000933      0.001530      0.001483
     -7.00981     -1.62031      7.07713         0.000357      0.001998      0.000349
    -12.96590     -1.62031      7.07713         0.000063      0.003927      0.000455
    -12.96590     -8.49781      1.33288         0.002203      0.005053      0.001521
     -7.00981      1.81844      1.33288        -0.000281      0.001824      0.001627
    -11.03582      1.71606      4.41138        -0.000654      0.004755     -0.000557
    -11.03582     -5.16145     -1.33288        -0.001242      0.002797     -0.003027
     -8.05777     -3.44207      4.41138        -0.001887      0.000824     -0.001800
    -14.01386     -3.44207      4.41138        -0.001647     -0.000721     -0.000724
     -5.07972     -8.60020      4.41138        -0.042548     -0.056577      0.059379
     -8.05777     -0.00332     -1.33288        -0.001150     -0.000211     -0.000527
     -5.07972      1.71606      4.41138        -0.002399      0.001706     -0.001976
     -7.88618     -3.33636     -1.33288         0.004964     -0.000835      0.001509
     -4.90813     -1.61699      4.41138         0.001976      0.000274     -0.001199
    -10.86422     -1.61699      4.41138        -0.000072      0.002491     -0.001554
    -16.82032     -1.61699      4.41138         0.002642      0.001673     -0.000038
     -7.88618     -6.77512      4.41138        -0.001287      0.003381     -0.002058
    -10.86422      1.82176     -1.33288         0.001991      0.001663     -0.001315
     -7.88618      3.54114      4.41138        -0.001938     -0.019117      0.002938
     -3.85442      0.00332      1.33288        -0.001495     -0.021242      0.008021
     -9.81051      0.00332      1.33288         0.001888     -0.000905      0.001611
     -6.83246      1.72270      7.07713         0.001772     -0.000929      0.002653
     -6.83246     -5.15481      1.33288         0.003366      0.002022      0.002074
    -12.78856     -5.15481      1.33288         0.002020      0.000732      0.002269
     -9.81051     -3.43543      7.07713         0.000986      0.000484      0.000668
    -12.78856      5.16145      1.33288         0.001906     -0.000931      0.001472
     -2.98358     -1.73536      0.01312         0.084780      0.232990     -0.138298
     -8.93414     -1.71938      0.00244        -0.003270      0.001948      0.000226
     -5.95609     -0.00000      5.74670         0.001334     -0.000525     -0.000072
    -11.91219      0.00000      5.74670        -0.001541     -0.004443      0.002062
    -11.91219     -6.87750      0.00244        -0.002084     -0.007214      0.004871
     -8.93414     -5.15813      5.74670         0.002871     -0.003922      0.000186
    -11.91219      3.43875      0.00244        -0.002249     -0.000119      0.002201
     -5.95609     -3.43875     -0.00244        -0.030081     -0.003271     -0.021119
    -11.91219     -3.43875     -0.00244        -0.002262     -0.001262      0.000770
     -8.93414     -1.71938      5.74181         0.000064     -0.002241     -0.000334
    -14.89023     -1.71938      5.74181        -0.001799     -0.001726     -0.004146
     -5.95609     -6.87750      5.74181         0.012502     -0.034748     -0.020011
     -8.93414      1.71938     -0.00244         0.001737      0.003687     -0.001180
     -5.95609      3.43875      5.74181         0.005850      0.001301     -0.006118
 -----------------------------------------------------------------------------------
    total drift:                                0.001965     -0.003270      0.002437
```

## Frequencies at the wave vectors that the supercell holds, in THz

(−0.143, −0.286, −0.143): 1.70 2.04 2.95 3.10 3.67 4.16 4.20 4.46 4.81 5.45 5.84 6.28 7.28 7.55 7.67 7.96 8.82 8.86 8.94 9.43 10.05 10.59 10.76 11.00

Further known sources of error: the phonons' missing dipole–dipole term.
